# More states and competing phases in DFT: Ta5Sb4As5Se8N18

DFT here is VASP in r²SCAN+rVV10.

TaSeN, as DFT relaxed it:
R-3m; a 3.473, b 3.473, c 28.502, α 90.0, β 90.0, γ 120.0
Ta 6c 0.333 0.667 0.786
Se 6c 0.667 0.333 0.724
N 6c 0.333 0.667 0.861
Ta has 7 Se/N at 2.08–2.67 Å.

The relaxation of TaSeN on the coarser k-mesh, printed by the script:
step   energy/eV  volume/Å³  force/(eV/Å)  pressure/GPa  cycles
   1  -154.67812     97.303        0.0735         1.181       9
   2  -154.68466     99.255        0.0523         0.177      12
   3    -154.685     99.257        0.0085         0.046      11

VASP's OSZICAR for TaSeN, on the final 8×8×3 k-mesh:
       N       E                     dE             d eps       ncg     rms          rms(c)
DAV:   1    -0.154768968297E+03   -0.15477E+03   -0.27959E+00  6424   0.148E+01    0.518E+01
DAV:   2    -0.154703553637E+03    0.65415E-01   -0.15439E-01  7008   0.334E+00    0.337E+01
DAV:   3    -0.154759743267E+03   -0.56190E-01   -0.96894E-02  6752   0.266E+00    0.209E+00
DAV:   4    -0.154690850104E+03    0.68893E-01   -0.34137E-02  6576   0.180E+00    0.495E-01
DAV:   5    -0.154694331233E+03   -0.34811E-02   -0.81132E-03  5440   0.466E-01    0.175E-01
DAV:   6    -0.154694231989E+03    0.99244E-04   -0.39427E-04  6480   0.144E-01    0.192E-01
DAV:   7    -0.154694235313E+03   -0.33247E-05   -0.51692E-05  6736   0.466E-02    0.454E-02
DAV:   8    -0.154694236476E+03   -0.11623E-05   -0.32355E-06  4592   0.122E-02
   1 F= -.15469424E+03 E0= -.15469424E+03  d E =-.113251E-10

Ta3N5, as DFT relaxed it:
Cmcm; a 3.868, b 10.249, c 10.278, α 90.0, β 90.0, γ 90.0
Ta 4c 0.500 0.303 0.750
Ta 8f 0.000 0.133 0.940
N 8f 0.500 0.453 0.881
N 8f 0.000 0.308 0.074
N 4c 0.500 0.263 0.250
Ta has 6 N at 1.95–2.26 Å.

The relaxation of Ta3N5 on the coarser k-mesh, printed by the script:
step   energy/eV  volume/Å³  force/(eV/Å)  pressure/GPa  cycles
   1  -415.13778    203.975        0.1818        -0.285      10
   2  -415.14207    203.718        0.0209          0.03      10
   3  -415.14213    203.734        0.0018         0.018      12

VASP's OSZICAR for Ta3N5, on the final 6×5×3 k-mesh:
       N       E                     dE             d eps       ncg     rms          rms(c)
DAV:   1    -0.415179261162E+03   -0.41518E+03   -0.60288E+00  6719   0.170E+01    0.856E+01
DAV:   2    -0.415148685386E+03    0.30576E-01   -0.15963E-01  8672   0.273E+00    0.546E+01
DAV:   3    -0.415150714419E+03   -0.20290E-02   -0.34907E-02  7917   0.120E+00    0.829E-01
DAV:   4    -0.415149983243E+03    0.73118E-03   -0.35478E-03  9192   0.503E-01    0.541E-01
DAV:   5    -0.415149929767E+03    0.53476E-04   -0.48868E-04  6936   0.120E-01    0.189E-01
DAV:   6    -0.415149914475E+03    0.15292E-04   -0.50201E-05  7424   0.459E-02    0.207E-02
DAV:   7    -0.415149910928E+03    0.35468E-05   -0.38548E-06  4016   0.198E-02
   1 F= -.41514991E+03 E0= -.41514991E+03  d E =-.601547E-45

Ta5Se6N4, as DFT relaxed it:
Cm; a 6.010, b 3.470, c 25.576, α 90.0, β 94.5, γ 90.0
Ta 2a 0.109 0.000 0.908
Ta 2a 0.105 0.500 0.388
Ta 2a 0.190 0.500 0.648
Ta 2a 0.403 0.500 0.281
Ta 2a 0.312 0.500 0.015
Se 2a 0.001 0.500 0.084
Se 2a 0.045 0.000 0.713
Se 2a 0.213 0.000 0.212
Se 2a 0.420 0.000 0.839
Se 2a 0.294 0.000 0.457
Se 2a 0.002 0.000 0.582
N 2a 0.137 0.000 0.993
N 2a 0.077 0.500 0.304
N 2a 0.283 0.500 0.931
N 2a 0.431 0.500 0.366
Ta has 6 or 7 Se/N at 2.08–2.67 Å.

The relaxation of Ta5Se6N4 on the coarser k-mesh, printed by the script:
step   energy/eV  volume/Å³  force/(eV/Å)  pressure/GPa  cycles
   1  -391.20028    260.024        0.0974         1.289      32
   2  -391.21921    265.242        0.0699         0.376      16
   3  -391.22153    265.996        0.0248         -0.06      21
   4  -391.22181    265.865        0.0058         0.012      11

VASP's OSZICAR for Ta5Se6N4, on the final 11×11×2 k-mesh:
       N       E                     dE             d eps       ncg     rms          rms(c)
DAV:   1     0.113489167939E+04    0.11349E+04   -0.70110E+04 23456   0.162E+03
DAV:   2    -0.301722587613E+03   -0.14366E+04   -0.13818E+04 38472   0.604E+02
DAV:   3    -0.438426629120E+03   -0.13670E+03   -0.13482E+03 30376   0.181E+02
DAV:   4    -0.448041324253E+03   -0.96147E+01   -0.95711E+01 38136   0.609E+01
DAV:   5    -0.448208719771E+03   -0.16740E+00   -0.16673E+00 32072   0.714E+00
DAV:   6    -0.448219080332E+03   -0.10361E-01   -0.10343E-01 39336   0.194E+00    0.563E+01
DAV:   7    -0.394481447899E+03    0.53738E+02   -0.22986E+01 35568   0.220E+01    0.524E+01
DAV:   8    -0.390459938686E+03    0.40215E+01   -0.19100E+01 36160   0.166E+01    0.389E+01
DAV:   9    -0.392081149419E+03   -0.16212E+01   -0.31920E+00 35352   0.100E+01    0.136E+01
DAV:  10    -0.391113019056E+03    0.96813E+00   -0.30457E+00 36504   0.773E+00    0.258E+00
DAV:  11    -0.391228147734E+03   -0.11513E+00   -0.63171E-01 31840   0.291E+00    0.252E+00
DAV:  12    -0.391210830692E+03    0.17317E-01   -0.43695E-02 34492   0.115E+00    0.312E+00
DAV:  13    -0.391211726636E+03   -0.89594E-03   -0.86430E-03 34728   0.451E-01    0.201E+00
DAV:  14    -0.391215567273E+03   -0.38406E-02   -0.12175E-02 30322   0.590E-01    0.940E-01
DAV:  15    -0.391211595465E+03    0.39718E-02   -0.15839E-02 36104   0.539E-01    0.610E-01
DAV:  16    -0.391212305379E+03   -0.70991E-03   -0.11078E-03 29386   0.131E-01    0.324E-01
DAV:  17    -0.391213889472E+03   -0.15841E-02   -0.16170E-03 27623   0.130E-01    0.290E-01
DAV:  18    -0.391212137813E+03    0.17517E-02   -0.94318E-04 26502   0.951E-02    0.246E-01
DAV:  19    -0.391212098616E+03    0.39197E-04   -0.23685E-03 33270   0.195E-01    0.653E-01
DAV:  20    -0.391211940406E+03    0.15821E-03   -0.26017E-04 28686   0.645E-02    0.648E-01
DAV:  21    -0.391211280132E+03    0.66027E-03   -0.29396E-04 27455   0.565E-02    0.544E-01
DAV:  22    -0.391210046284E+03    0.12338E-02   -0.16702E-03 26968   0.102E-01    0.350E-01
DAV:  23    -0.391209852085E+03    0.19420E-03   -0.10741E-03 32592   0.117E-01    0.218E-01
DAV:  24    -0.391209745969E+03    0.10612E-03   -0.31073E-04 26496   0.487E-02    0.180E-01
DAV:  25    -0.391209658499E+03    0.87470E-04   -0.19392E-04 26896   0.351E-02    0.122E-01
DAV:  26    -0.391209598872E+03    0.59627E-04   -0.17037E-04 26608   0.308E-02    0.878E-02
DAV:  27    -0.391209593406E+03    0.54662E-05   -0.71450E-05 29560   0.269E-02    0.423E-02
DAV:  28    -0.391209596107E+03   -0.27003E-05   -0.12978E-05 25168   0.127E-02
   1 F= -.39120960E+03 E0= -.39120322E+03  d E =-.127569E-01  mag=     0.0033

Ta2SeN2, as DFT relaxed it:
P21/m; a 5.607, b 2.984, c 7.782, α 90.0, β 98.3, γ 90.0
Ta 2e 0.231 0.750 0.429
Ta 2e 0.683 0.750 0.237
Se 2e 0.258 0.750 0.035
N 2e 0.485 0.250 0.353
N 2e 0.047 0.750 0.655
Ta has 7 Se/N at 2.13–3.10 Å.

The relaxation of Ta2SeN2 on the coarser k-mesh, printed by the script:
step   energy/eV  volume/Å³  force/(eV/Å)  pressure/GPa  cycles
   1  -278.33294    127.363        0.1939         1.702       8
   2  -278.34872    128.517        0.0578         0.003      13
   3  -278.35076    128.783        0.0415         -0.12      12
   4  -278.35107    128.824        0.0214        -0.008      11
   5  -278.35117    128.843        0.0071         0.018      11

VASP's OSZICAR for Ta2SeN2, on the final 11×6×5 k-mesh:
       N       E                     dE             d eps       ncg     rms          rms(c)
DAV:   1    -0.278367824201E+03   -0.27837E+03   -0.47311E+00 14780   0.169E+01    0.700E+01
DAV:   2    -0.278354535361E+03    0.13289E-01   -0.16671E-01 15089   0.262E+00    0.432E+01
DAV:   3    -0.278358798013E+03   -0.42627E-02   -0.71049E-02 14346   0.183E+00    0.218E+00
DAV:   4    -0.278352088720E+03    0.67093E-02   -0.19149E-02 15164   0.890E-01    0.115E+00
DAV:   5    -0.278352486355E+03   -0.39764E-03   -0.19577E-03 15776   0.239E-01    0.899E-01
DAV:   6    -0.278352347363E+03    0.13899E-03   -0.33715E-04 14424   0.124E-01    0.351E-01
DAV:   7    -0.278352209354E+03    0.13801E-03   -0.29673E-04 14480   0.104E-01    0.131E-01
DAV:   8    -0.278352205921E+03    0.34336E-05   -0.55042E-05 16166   0.437E-02    0.499E-02
DAV:   9    -0.278352203761E+03    0.21598E-05   -0.37343E-06 10392   0.141E-02
   1 F= -.27835220E+03 E0= -.27834920E+03  d E =-.600939E-02

TaSbSeN2, as DFT relaxed it:
C2/m; a 11.342, b 3.646, c 8.856, α 90.0, β 117.4, γ 90.0
Ta 4i 0.158 0.000 0.554
Sb 4i 0.965 0.500 0.200
Se 4i 0.712 0.500 0.175
N 4i 0.151 0.500 0.439
N 4i 0.968 0.000 0.338
Ta has 7 Se/N at 2.06–2.83 Å; Sb has 4 Se/N at 2.19–2.77 Å.

The relaxation of TaSbSeN2 on the coarser k-mesh, printed by the script:
step   energy/eV  volume/Å³  force/(eV/Å)  pressure/GPa  cycles
   1  -223.06706    159.267        0.2271         1.654       9
   2  -223.08042    162.466        0.2316        -0.027      10
   3  -223.08976    162.292        0.0569         0.119      11
   4  -223.09101    162.451        0.0253         0.033      12
   5  -223.09112    162.545        0.0061        -0.043      11

VASP's OSZICAR for TaSbSeN2, on the final 7×4×3 k-mesh:
       N       E                     dE             d eps       ncg     rms          rms(c)
DAV:   1    -0.223175612085E+03   -0.22318E+03   -0.39629E+00  9028   0.165E+01    0.624E+01
DAV:   2    -0.223071531632E+03    0.10408E+00   -0.41913E-01  9420   0.588E+00    0.396E+01
DAV:   3    -0.223089513710E+03   -0.17982E-01   -0.14182E-01  9132   0.237E+00    0.131E+00
DAV:   4    -0.223083366632E+03    0.61471E-02   -0.32115E-02  9292   0.167E+00    0.443E-01
DAV:   5    -0.223083689614E+03   -0.32298E-03   -0.43378E-03  9068   0.401E-01    0.225E-01
DAV:   6    -0.223083680020E+03    0.95948E-05   -0.59488E-04  8468   0.240E-01    0.792E-02
DAV:   7    -0.223083631077E+03    0.48943E-04   -0.13500E-04  8012   0.134E-01    0.466E-02
DAV:   8    -0.223083629185E+03    0.18926E-05   -0.27095E-05  6524   0.576E-02
   1 F= -.22308363E+03 E0= -.22308363E+03  d E =-.635530E-12

Ta3Sb2As3Se5N10, as DFT relaxed it:
P1; a 6.327, b 10.041, c 16.157, α 72.9, β 88.2, γ 89.4
Ta 0.398 0.857 0.011
Ta 0.665 0.599 0.949
Ta 0.662 0.086 0.865
Ta 0.903 0.859 0.012
Ta 0.151 0.576 0.941
Ta 0.163 0.116 0.864
Sb 0.869 0.211 0.464
Sb 0.887 0.154 0.298
Sb 0.373 0.371 0.310
Sb 0.477 0.287 0.040
As 0.921 0.851 0.786
As 0.103 0.002 0.120
As 0.865 0.424 0.810
As 0.413 0.853 0.788
As 0.697 0.967 0.170
As 0.456 0.414 0.819
Se 0.994 0.442 0.348
Se 0.115 0.351 0.088
Se 0.667 0.441 0.114
Se 0.146 0.751 0.148
Se 0.603 0.162 0.694
Se 0.488 0.297 0.471
Se 0.292 0.115 0.312
Se 0.836 0.887 0.311
Se 0.647 0.741 0.149
Se 0.230 0.183 0.697
N 0.376 0.682 0.372
N 0.653 0.901 0.538
N 0.148 0.000 0.000
N 0.662 0.826 0.602
N 0.305 0.735 0.417
N 0.665 0.749 0.834
N 0.393 0.684 0.986
N 0.895 0.488 0.904
N 0.897 0.229 0.856
N 0.924 0.955 0.868
N 0.780 0.585 0.524
N 0.163 0.705 0.628
N 0.649 0.981 0.993
N 0.281 0.629 0.620
N 0.851 0.494 0.571
N 0.166 0.734 0.832
N 0.923 0.683 0.987
N 0.436 0.465 0.922
N 0.423 0.223 0.873
N 0.394 0.954 0.871
Ta has 6 Se/N at 1.90–2.76 Å; Sb has 2 or 3 Se/N at 2.22–2.65 Å; As has 2 or 3 Se/N at 1.84–2.44 Å; N–N contacts of 1.10 Å; As–As contacts of 2.59 Å; Se–Se contacts of 2.37 Å.

The relaxation of Ta3Sb2As3Se5N10 on the coarser k-mesh, printed by the script:
step   energy/eV  volume/Å³  force/(eV/Å)  pressure/GPa  cycles
   1  -827.87389    972.058        0.2861         0.658      12
   2  -827.87392    987.963        0.2694          0.33      20
   3  -827.92041    986.032        0.3412         0.208      16
   4  -827.93427    975.383        0.2755        -0.101      23
   5  -827.95965     978.23        0.0929        -0.028      13
   6  -827.95999     981.69        0.0846        -0.045      15
   7  -827.96289    980.478        0.0452         0.037      13
   8  -827.96396    981.632        0.0299        -0.039      14
   9  -828.13325    981.632        0.2143        -0.125      12
  10  -828.12078    965.794        0.2024         0.207      12
  11  -827.96399    981.632        0.0315        -0.077       9
  12   -827.9515    965.811        0.0566         0.233      11
  13  -827.96446    979.939        0.0303        -0.019      16
  14  -828.13439    979.939        0.1942        -0.051       9
  15  -828.12023    964.126        0.1817         0.264      12
  16  -828.13645    977.947        0.1921         0.011      11
  17  -828.16021     978.67        0.0976         0.061      12
  18  -828.16097    979.946        0.0938        -0.069      12
  19  -828.16616    977.457         0.041         0.034      11
  20  -828.16647    979.431        0.0555         0.024      12
  21  -828.16786    980.365        0.0184        -0.025      14

VASP's OSZICAR for Ta3Sb2As3Se5N10, on the final 4×3×2 k-mesh:
       N       E                     dE             d eps       ncg     rms          rms(c)
DAV:   1    -0.828178117217E+03   -0.82818E+03   -0.13278E+01 12300   0.169E+01    0.929E+01
DAV:   2    -0.828163242703E+03    0.14875E-01   -0.70282E-01 13185   0.503E+00    0.643E+01
DAV:   3    -0.828182807603E+03   -0.19565E-01   -0.29039E-01 13125   0.233E+00    0.113E+01
DAV:   4    -0.828168323582E+03    0.14484E-01   -0.47247E-02 13395   0.121E+00    0.709E-01
DAV:   5    -0.828167991813E+03    0.33177E-03   -0.13341E-02 13140   0.496E-01    0.265E-01
DAV:   6    -0.828167903822E+03    0.87991E-04   -0.14351E-03 13395   0.193E-01    0.112E-01
DAV:   7    -0.828167868288E+03    0.35534E-04   -0.21491E-04 11685   0.806E-02    0.950E-02
DAV:   8    -0.828167859788E+03    0.85003E-05   -0.28202E-05  7020   0.380E-02
   1 F= -.82816786E+03 E0= -.82816786E+03  d E =-.117739E-09

Ta5Sb4As5Se8N4, as DFT relaxed it:
P1; a 6.567, b 7.008, c 27.547, α 90.0, β 87.9, γ 75.7
Ta 0.122 0.147 0.049
Ta 0.944 0.432 0.968
Ta 0.763 0.257 0.690
Ta 0.629 0.280 0.311
Ta 0.951 0.458 0.610
Ta 0.111 0.661 0.052
Ta 0.966 0.964 0.960
Ta 0.774 0.744 0.691
Ta 0.624 0.780 0.313
Ta 0.949 0.959 0.611
Sb 0.094 0.175 0.502
Sb 0.232 0.372 0.157
Sb 0.335 0.103 0.376
Sb 0.321 0.137 0.793
Sb 0.107 0.675 0.504
Sb 0.234 0.884 0.157
Sb 0.341 0.597 0.372
Sb 0.268 0.759 0.841
As 0.807 0.497 0.519
As 0.791 0.008 0.846
As 0.936 0.195 0.138
As 0.912 0.217 0.782
As 0.215 0.455 0.275
As 0.805 0.989 0.520
As 0.804 0.503 0.834
As 0.948 0.695 0.143
As 0.939 0.738 0.785
As 0.208 0.817 0.276
Se 0.613 0.034 0.245
Se 0.656 0.253 0.948
Se 0.262 0.135 0.590
Se 0.601 0.284 0.410
Se 0.912 0.465 0.336
Se 0.450 0.064 0.700
Se 0.116 0.391 0.878
Se 0.426 0.327 0.069
Se 0.611 0.535 0.243
Se 0.249 0.623 0.963
Se 0.676 0.753 0.952
Se 0.266 0.637 0.594
Se 0.587 0.795 0.412
Se 0.916 0.957 0.339
Se 0.482 0.569 0.720
Se 0.427 0.835 0.068
N 0.937 0.459 0.683
N 0.128 0.155 0.976
N 0.966 0.448 0.039
N 0.789 0.248 0.618
N 0.924 0.968 0.683
N 0.969 0.932 0.036
N 0.792 0.744 0.620
N 0.024 0.930 0.885
Ta has 5 or 6 Se/N at 1.95–2.76 Å; Sb has 1 or 2 Se/N at 2.09–3.00 Å; As has 0 to 2 Se/N at 1.86–2.99 Å; As–As contacts of 2.42–2.53 Å.

The relaxation of Ta5Sb4As5Se8N4 on the coarser k-mesh, printed by the script:
step    energy/eV  volume/Å³  force/(eV/Å)  pressure/GPa  cycles
   1  -1173.48637    1194.51        0.2775          0.81      45
   2  -1173.56144   1218.544        0.2875         0.535      22
   3  -1173.60829   1248.769         0.094        -0.366      17
   4  -1173.64073    1232.41        0.0727        -0.087      16
   5  -1173.64281   1235.288        0.0314        -0.257      33
   6  -1173.64257   1230.928         0.051        -0.057      20
   7  -1173.64494   1232.281        0.0197        -0.075      22
   8  -1174.16573   1232.281        0.1719        -0.156      91
   9  -1174.13364   1232.282        0.1393        -0.176      37
  10   -1174.1062   1208.202        0.1517          0.37      17
  11  -1174.16757   1227.406        0.0646         0.022      16
  12  -1174.17228   1227.369        0.0272         0.043      17

VASP's OSZICAR for Ta5Sb4As5Se8N4, on the final 5×5×2 k-mesh:
       N       E                     dE             d eps       ncg     rms          rms(c)
DAV:   1    -0.117678422061E+04   -0.11768E+04   -0.23462E+01 31572   0.304E+01    0.883E+01
DAV:   2    -0.117733527564E+04   -0.55106E+00   -0.26002E+01 31632   0.192E+01    0.696E+01
DAV:   3    -0.151906359957E+04   -0.34173E+03   -0.30664E+02 31980   0.111E+02    0.642E+01
DAV:   4    -0.122678179117E+04    0.29228E+03   -0.57673E+02 29748   0.841E+01    0.321E+01
DAV:   5    -0.118432047156E+04    0.42461E+02   -0.22094E+02 32100   0.444E+01    0.149E+01
DAV:   6    -0.117823205951E+04    0.60884E+01   -0.63399E+01 33060   0.201E+01    0.120E+01
DAV:   7    -0.117695486996E+04    0.12772E+01   -0.10453E+01 32184   0.893E+00    0.780E+00
DAV:   8    -0.117564872593E+04    0.13061E+01   -0.34651E+00 30684   0.755E+00    0.531E+00
DAV:   9    -0.117501476313E+04    0.63396E+00   -0.16579E+00 33444   0.512E+00    0.412E+00
DAV:  10    -0.117474047426E+04    0.27429E+00   -0.50867E-01 34176   0.319E+00    0.349E+00
DAV:  11    -0.117434844734E+04    0.39203E+00   -0.94543E-01 32856   0.357E+00    0.225E+00
DAV:  12    -0.117432197996E+04    0.26467E-01   -0.48733E-01 33564   0.196E+00    0.148E+00
DAV:  13    -0.117432006777E+04    0.19122E-02   -0.69064E-02 31608   0.779E-01    0.135E+00
DAV:  14    -0.117432019378E+04   -0.12601E-03   -0.12228E-02 33072   0.310E-01    0.135E+00
DAV:  15    -0.117432797261E+04   -0.77788E-02   -0.56842E-03 29772   0.252E-01    0.148E+00
DAV:  16    -0.117429270379E+04    0.35269E-01   -0.64125E-02 30360   0.137E+00    0.266E+00
DAV:  17    -0.117425514224E+04    0.37562E-01   -0.75517E-02 31200   0.101E+00    0.202E+00
DAV:  18    -0.117425109958E+04    0.40427E-02   -0.38537E-02 32376   0.561E-01    0.271E+00
DAV:  19    -0.117424963347E+04    0.14661E-02   -0.10412E-02 32580   0.293E-01    0.278E+00
DAV:  20    -0.117424932168E+04    0.31179E-03   -0.10039E-03 28080   0.109E-01    0.272E+00
DAV:  21    -0.117424898346E+04    0.33822E-03   -0.28675E-04 23604   0.793E-02    0.254E+00
DAV:  22    -0.117423671568E+04    0.12268E-01   -0.10662E-02 29796   0.824E-01    0.209E+00
DAV:  23    -0.117423464734E+04    0.20683E-02   -0.10585E-02 32100   0.424E-01    0.213E+00
DAV:  24    -0.117423514775E+04   -0.50041E-03   -0.38680E-03 30084   0.172E-01    0.210E+00
DAV:  25    -0.117423546589E+04   -0.31814E-03   -0.41464E-04 23448   0.860E-02    0.207E+00
DAV:  26    -0.117423560940E+04   -0.14351E-03   -0.55048E-05 16524   0.459E-02    0.208E+00
DAV:  27    -0.117423383084E+04    0.17786E-02   -0.47707E-04 22476   0.239E-01    0.192E+00
DAV:  28    -0.117423234568E+04    0.14852E-02   -0.23278E-03 31704   0.294E-01    0.174E+00
DAV:  29    -0.117423254106E+04   -0.19538E-03   -0.15391E-03 26664   0.935E-02    0.172E+00
DAV:  30    -0.117423270167E+04   -0.16061E-03   -0.76627E-05 18384   0.584E-02    0.174E+00
DAV:  31    -0.117423331278E+04   -0.61111E-03   -0.98894E-05 19188   0.785E-02    0.180E+00
DAV:  32    -0.117423427004E+04   -0.95726E-03   -0.65401E-04 27840   0.178E-01    0.186E+00
DAV:  33    -0.117423674636E+04   -0.24763E-02   -0.37943E-03 29904   0.232E-01    0.206E+00
DAV:  34    -0.117423463398E+04    0.21124E-02   -0.10241E-03 29220   0.206E-01    0.183E+00
DAV:  35    -0.117423274582E+04    0.18882E-02   -0.18564E-03 30180   0.160E-01    0.152E+00
DAV:  36    -0.117423278745E+04   -0.41626E-04   -0.49774E-04 29436   0.103E-01    0.124E+00
DAV:  37    -0.117423130371E+04    0.14837E-02   -0.12205E-03 27732   0.214E-01    0.878E-01
DAV:  38    -0.117423109898E+04    0.20473E-03   -0.17101E-03 33096   0.124E-01    0.753E-01
DAV:  39    -0.117423080781E+04    0.29117E-03   -0.32782E-04 25416   0.746E-02    0.626E-01
DAV:  40    -0.117423033605E+04    0.47175E-03   -0.77736E-04 27984   0.117E-01    0.448E-01
DAV:  41    -0.117423014047E+04    0.19559E-03   -0.59730E-04 31140   0.141E-01    0.256E-01
DAV:  42    -0.117423008077E+04    0.59695E-04   -0.11559E-04 21324   0.559E-02    0.211E-01
DAV:  43    -0.117423007704E+04    0.37288E-05   -0.16237E-05 13908   0.449E-02
   1 F= -.11742301E+04 E0= -.11742157E+04  d E =-.287603E-01
